# A shear to the peak of the stress for F1-38: ZnFeNiI6

Its self-consistent runs, the preliminary ones and those for corrections included. Energies and band edges depend on the cutoff and k-points, and different programs and functionals share no zero. A gap that is reported also takes in k-points off these meshes
| Program | Functional | Cutoff (eV) | Cell | Å³/atom | k-points | Energy (eV) | Band edges on its mesh (eV) | Pressure (GPa) | Largest force (eV/Å) |
| --- | --- | --- | --- | --- | --- | --- | --- | --- | --- |
| Our DFT code | r2scan+rvv10 (spin) | 500 | Zn4Ni4Fe4I24 | 33.235 | 9 | −235253.22173 | 6.4017 7.0015 | −0.248 | 0.0584 |
| Our DFT code | r2scan+rvv10 (spin) | 500 | Zn4Ni4Fe4I24 | 33.006 | 14 | −235253.23333 | 6.5002 7.0859 | 0.001 | 0.0012 |
| Our DFT code | r2scan+rvv10 (spin) | 500 | Zn4Ni4Fe4I24 | 33.006 | 29 | −235253.23338 | 6.5003 7.0859 | 0.001 | 0.0012 |
| Our DFT code | r2scan+rvv10 (spin) | 500 | Zn4Ni4Fe4I24 | 33.006 | 16 | −235253.23349 | 6.5003 7.0865 | 0.001 | 0.0012 |
| Our DFT code | r2scan+rvv10 (spin) | 500 | Zn4Ni4Fe4I24 | 33.006 | 14 | −235253.23089 | 6.5016 7.0856 | 0.027 | 0.0014 |
| Our DFT code | r2scan+rvv10 (spin) | 500 | Zn4Ni4Fe4I24 | 33.336 | 14 | −235253.22656 | 6.3798 6.9654 | −0.060 | 0.0010 |
| Our DFT code | r2scan+rvv10 (spin) | 500 | Zn4Ni4Fe4I24 | 33.336 | 14 | −235253.21032 | 6.3577 6.9629 | −0.239 | 0.0012 |
| Our DFT code | r2scan+rvv10 (spin) | 500 | Zn4Ni4Fe4I24 | 33.336 | 14 | −235253.21488 | 6.3631 6.9579 | −0.226 | 0.0006 |
| Our DFT code | r2scan+rvv10 (spin) | 500 | Zn4Ni4Fe4I24 | 33.032 | 14 | −235253.23112 | 6.4896 7.0749 | −0.001 | 0.0005 |
| Our DFT code | r2scan+rvv10 (spin) | 500 | Zn4Ni4Fe4I24 | 33.112 | 14 | −235253.24145 | 6.4632 7.0533 | −0.045 | 0.0009 |
| Our DFT code | r2scan+rvv10 (spin) | 500 | Zn4Ni4Fe4I24 | 32.989 | 14 | −235253.24184 | 6.5105 7.0991 | 0.002 | 0.0020 |
| Our DFT code | r2scan+rvv10 (spin) | 500 | Zn4Ni4Fe4I24 | 33.059 | 14 | −235253.22502 | 6.4790 7.0636 | −0.002 | 0.0015 |
| Our DFT code | r2scan+rvv10 (spin) | 500 | Zn4Ni4Fe4I24 | 33.068 | 14 | −235253.22506 | 6.4763 7.0608 | −0.001 | 0.0018 |
| Our DFT code | r2scan+rvv10 (spin) | 500 | Zn4Ni4Fe4I24 | 33.103 | 14 | −235253.21612 | 6.4629 7.0463 | 0.000 | 0.0018 |
| Our DFT code | r2scan+rvv10 (spin) | 500 | Zn4Ni4Fe4I24 | 33.108 | 14 | −235253.21613 | 6.4613 7.0448 | 0.000 | 0.0011 |
| Our DFT code | r2scan+rvv10 (spin) | 500 | Zn4Ni4Fe4I24 | 33.148 | 14 | −235253.24098 | 6.4515 7.0410 | −0.039 | 0.0011 |
| Our DFT code | r2scan+rvv10 (spin) | 500 | Zn4Ni4Fe4I24 | 33.007 | 14 | −235253.24188 | 6.5044 7.0927 | 0.003 | 0.0006 |
| Our DFT code | r2scan+rvv10 (spin) | 500 | Zn4Ni4Fe4I24 | 32.998 | 14 | −235253.24187 | 6.5071 7.0956 | 0.001 | 0.0020 |
| Our DFT code | r2scan+rvv10 (spin) | 500 | Zn4Ni4Fe4I24 | 32.887 | 14 | −235253.23367 | 6.5476 7.1335 | 0.038 | 0.0005 |
| Our DFT code | r2scan+rvv10 (spin) | 500 | Zn4Ni4Fe4I24 | 33.003 | 14 | −235253.23466 | 6.5038 7.0911 | 0.000 | 0.0003 |
| Our DFT code | r2scan+rvv10 (spin) | 500 | Zn4Ni4Fe4I24 | 33.026 | 14 | −235253.23474 | 6.4959 7.0830 | 0.001 | 0.0014 |
| Our DFT code | r2scan+rvv10 (spin) | 500 | Zn4Ni4Fe4I24 | 33.088 | 14 | −235253.22082 | 6.4687 7.0526 | −0.000 | 0.0013 |
| Our DFT code | r2scan+rvv10 (spin) | 500 | Zn4Ni4Fe4I24 | 33.053 | 14 | −235253.21113 | 6.4818 7.0640 | 0.021 | 0.0007 |
| Our DFT code | r2scan+rvv10 (spin) | 500 | Zn4Ni4Fe4I24 | 33.127 | 14 | −235253.21154 | 6.4542 7.0371 | −0.002 | 0.0011 |
| Our DFT code | r2scan+rvv10 (spin) | 500 | Zn4Ni4Fe4I24 | 33.133 | 14 | −235253.21156 | 6.4521 7.0349 | −0.001 | 0.0014 |
